# A pull to the peak of the stress for F1-1: Ti2Sn3S7O28

Its self-consistent runs, the preliminary ones and those for corrections included. Energies and band edges depend on the cutoff and k-points, and different programs and functionals share no zero. A gap that is reported also takes in k-points off these meshes
| Program | Functional | Cutoff (eV) | Cell | Å³/atom | k-points | Energy (eV) | Band edges on its mesh (eV) | Pressure (GPa) | Largest force (eV/Å) |
| --- | --- | --- | --- | --- | --- | --- | --- | --- | --- |
| Our DFT code | r2scan+rvv10 | 500 | Ti2Sn3S7O28 | 13.740 | 11 | −45360.82669 | 3.9528 6.1994 | 0.001 | 0.0029 |
| Our DFT code | r2scan+rvv10 | 500 | Ti2Sn3S7O28 | 13.740 | 43 | −45360.82679 | 3.9547 6.1995 | 0.001 | 0.0030 |
| Our DFT code | r2scan+rvv10 | 500 | Ti2Sn3S7O28 | 13.800 | 16 | −45360.81587 | 3.8801 6.1567 | −0.224 | 0.0027 |
| Our DFT code | r2scan+rvv10 | 500 | Ti2Sn3S7O28 | 13.939 | 16 | −45360.80689 | 3.7466 6.0265 | −0.534 | 0.0008 |
| Our DFT code | r2scan+rvv10 | 500 | Ti2Sn3S7O28 | 13.939 | 16 | −45360.80679 | 3.7103 6.0539 | −0.476 | 0.0019 |
| Our DFT code | r2scan+rvv10 | 500 | Ti2Sn3S7O28 | 13.800 | 16 | −45360.81176 | 3.8492 6.1492 | −0.269 | 0.0024 |
| Our DFT code | r2scan+rvv10 | 500 | Ti2Sn3S7O28 | 13.800 | 16 | −45360.81241 | 3.8778 6.1584 | −0.178 | 0.0013 |
| Our DFT code | r2scan+rvv10 | 500 | Ti2Sn3S7O28 | 13.800 | 16 | −45360.80392 | 3.8842 6.1472 | −0.218 | 0.0020 |
| Our DFT code | r2scan+rvv10 | 500 | Ti2Sn3S7O28 | 13.780 | 16 | −45360.81680 | 3.9043 6.1693 | −0.188 | 0.0019 |
| Our DFT code | r2scan+rvv10 | 500 | Ti2Sn3S7O28 | 13.783 | 16 | −45360.81683 | 3.9002 6.1674 | −0.193 | 0.0012 |
| Our DFT code | r2scan+rvv10 | 500 | Ti2Sn3S7O28 | 13.899 | 16 | −45360.67362 | 3.7278 6.0782 | −0.639 | 0.0026 |
| Our DFT code | r2scan+rvv10 | 500 | Ti2Sn3S7O28 | 13.949 | 16 | −45360.67435 | 3.6733 6.0404 | −0.751 | 0.0028 |
| Our DFT code | r2scan+rvv10 | 500 | Ti2Sn3S7O28 | 13.939 | 16 | −45360.67440 | 3.6864 6.0460 | −0.731 | 0.0023 |
| Our DFT code | r2scan+rvv10 | 500 | Ti2Sn3S7O28 | 14.127 | 16 | −45360.27675 | 3.4284 5.8908 | −1.075 | 0.0015 |
| Our DFT code | r2scan+rvv10 | 500 | Ti2Sn3S7O28 | 14.199 | 16 | −45360.27820 | 3.3578 5.8323 | −1.205 | 0.0021 |
| Our DFT code | r2scan+rvv10 | 500 | Ti2Sn3S7O28 | 14.438 | 16 | −45359.85844 | 3.3652 5.5632 | −0.342 | 0.0034 |
| Our DFT code | r2scan+rvv10 | 500 | Ti2Sn3S7O28 | 14.665 | 16 | −45359.88007 | 3.1646 5.3898 | −0.665 | 0.0092 |
| Our DFT code | r2scan+rvv10 | 500 | Ti2Sn3S7O28 | 14.685 | 16 | −45359.88039 | 3.1459 5.3721 | −0.696 | 0.0078 |
| Our DFT code | r2scan+rvv10 | 500 | Ti2Sn3S7O28 | 14.072 | 16 | −45360.49907 | 3.5013 5.9416 | −1.045 | 0.0022 |
| Our DFT code | r2scan+rvv10 | 500 | Ti2Sn3S7O28 | 14.055 | 16 | −45360.49918 | 3.5156 5.9565 | −1.009 | 0.0011 |
| Our DFT code | r2scan+rvv10 | 500 | Ti2Sn3S7O28 | 14.321 | 16 | −45360.04546 | 3.3375 5.7001 | −0.942 | 0.0090 |
| Our DFT code | r2scan+rvv10 | 500 | Ti2Sn3S7O28 | 14.401 | 16 | −45360.04838 | 3.2717 5.6319 | −1.032 | 0.0100 |
| Our DFT code | r2scan+rvv10 | 500 | Ti2Sn3S7O28 | 14.416 | 16 | −45360.04850 | 3.2610 5.6162 | −1.045 | 0.0065 |
| Our DFT code | r2scan+rvv10 | 500 | Ti2Sn3S7O28 | 14.127 | 16 | −45360.39308 | 3.4269 5.8966 | −1.135 | 0.0052 |
| Our DFT code | r2scan+rvv10 | 500 | Ti2Sn3S7O28 | 14.308 | 16 | −45360.15931 | 3.2884 5.7286 | −1.229 | 0.0099 |
| Our DFT code | r2scan+rvv10 | 500 | Ti2Sn3S7O28 | 14.288 | 16 | −45360.15968 | 3.3081 5.7457 | −1.196 | 0.0030 |
